# Phonons of MgAt2 in DFT: MgAlAt5

Calculated with VASP (r²SCAN+rVV10) and phonopy.

## The displacements

| Run | Atom | Displacement (Å) | Energy above the undisplaced cell (meV) | Restoring force over displacement (eV/Å²) | Electronic steps |
| --- | --- | --- | --- | --- | --- |
| 1 | Mg 1 | 0.0108 −0.0113 −0.0125 | 0.58 | 3.031 | 9 |
| 2 | Mg 1 | 0.0134 −0.0099 0.0110 | 0.58 | 3.032 | 9 |
| 3 | At 13 | 0.0108 −0.0113 −0.0125 | 0.27 | 3.132 | 9 |
| 4 | At 13 | 0.0108 0.0113 −0.0125 | 0.24 | 3.156 | 9 |
| 5 | At 13 | 0.0134 −0.0099 0.0110 | 0.29 | 3.132 | 9 |
| 6 | Mg 1 | −0.0108 0.0113 0.0125 | 0.64 | 3.027 | 9 |
| 7 | Mg 1 | −0.0134 0.0099 −0.0110 | 0.64 | 3.028 | 9 |
| 8 | At 13 | −0.0108 0.0113 0.0125 | 1.00 | 3.091 | 9 |
| 9 | At 13 | −0.0108 −0.0113 0.0125 | 1.04 | 3.111 | 9 |
| 10 | At 13 | −0.0134 0.0099 −0.0110 | 0.99 | 3.212 | 10 |

## The run that the report quotes

```
DAV:   3    -0.150331519676E+04    0.20097E-01   -0.31957E-01   832   0.206E+00    0.414E-01
DAV:   4    -0.150331427098E+04    0.92577E-03   -0.42496E-02   792   0.128E+00    0.288E-01
DAV:   5    -0.150331449696E+04   -0.22598E-03   -0.73767E-03   768   0.660E-01    0.736E-02
DAV:   6    -0.150331446171E+04    0.35251E-04   -0.72347E-04   816   0.221E-01    0.396E-02
DAV:   7    -0.150331446851E+04   -0.67938E-05   -0.89962E-05   960   0.176E-01    0.114E-02
DAV:   8    -0.150331448278E+04   -0.14276E-04   -0.64792E-05   776   0.690E-02    0.754E-03
DAV:   9    -0.150331448315E+04   -0.36586E-06   -0.11485E-06   320   0.182E-02
   1 F= -.15033145E+04 E0= -.15033145E+04  d E =-.103783E-31
```

```
  FREE ENERGIE OF THE ION-ELECTRON SYSTEM (eV)
  ---------------------------------------------------
  free  energy   TOTEN  =     -1503.31448315 eV

  energy  without entropy=    -1503.31448315  energy(sigma->0) =    -1503.31448315
 POSITION                                       TOTAL-FORCE (eV/Angst)
 -----------------------------------------------------------------------------------
      3.70046     -2.14079      0.00609        -0.001021     -0.003673      0.001714
      7.40092     -4.28165      0.01217        -0.000171     -0.003218      0.000969
     11.10138     -6.42251      0.01826         0.000150     -0.002476      0.000307
      6.14029     -2.14079     -7.08867        -0.000125     -0.003374      0.000451
      9.84075     -4.28165     -7.08259         0.003337     -0.014528      0.011078
     13.54120     -6.42251     -7.07650        -0.015824     -0.005177      0.014023
     11.10138     -2.14079      0.01826         0.000085     -0.003285      0.000366
      6.14029      2.14094     -7.08867        -0.000025     -0.001922      0.001071
      9.84075      0.00008     -7.08259         0.000149     -0.001754      0.000407
     13.54120     -2.14079     -7.07650         0.001023     -0.000996      0.000942
     17.24166     -4.28165     -7.07042         0.000828     -0.002950     -0.000460
      6.14029     -6.42251     -7.08867         0.000216     -0.003262      0.000757
     11.05945     -6.43517     -5.32348         0.059238      0.034990     -0.048489
      8.63043     -2.14214      1.75880         0.030275      0.003077     -0.005361
     12.33089     -4.28301      1.76489         0.029949      0.000810     -0.004934
      7.36980     -0.00128     -5.34204         0.030158      0.001648     -0.004824
     11.07026     -2.14214     -5.33596         0.031468     -0.004551     -0.005275
     14.77072     -4.28301     -5.32987         0.024410     -0.002260     -0.004403
     18.47118     -6.42387     -5.32379         0.030527      0.001657     -0.004998
      7.36980      4.28045     -5.34204         0.023536     -0.002522     -0.005749
     11.07026      2.13958     -5.33596         0.031379     -0.005180     -0.006309
      8.63043     -6.42387      1.75880         0.030726      0.001496     -0.004529
     12.33089     -8.56473      1.76489         0.029902      0.001243     -0.004599
      7.36980     -4.28301     -5.34204         0.029342      0.003520     -0.005542
     12.31169     -0.00128     -8.82313        -0.030459      0.001221      0.004300
      9.87186     -8.56473     -1.72837        -0.031562     -0.000772      0.007667
     13.57232    -10.70560     -1.72229        -0.030692      0.001074      0.004854
      2.47095     -0.00128     -1.74054        -0.028222      0.002671      0.005512
      6.17141     -2.14214     -1.73446        -0.030770      0.005665      0.007016
      9.87186     -4.28301     -1.72837        -0.030892      0.002382      0.005630
     13.57232     -6.42387     -1.72229        -0.030329      0.001144      0.005590
      8.61123     -2.14214     -8.82922        -0.030101      0.001063      0.004912
     12.31169     -4.28301     -8.82313        -0.034431     -0.006152      0.014643
      9.87186     -0.00128     -1.72837        -0.030771      0.001322      0.004589
     13.57232     -2.14214     -1.72229        -0.030634      0.001634      0.004339
      8.61123      2.13958     -8.82922        -0.030670      0.001434      0.004337
 -----------------------------------------------------------------------------------
    total drift:                                0.000687     -0.001360      0.000852
```

## Frequencies at the wave vectors that the supercell holds, in THz

(0.167, −0.167, 0.500): 0.92 1.22 1.50 1.58 2.05 2.26 4.73 5.94 6.18

(0.250, 0.250, 0.250): 0.94 1.03 1.48 1.50 2.03 2.28 4.75 5.62 6.78

(0.417, 0.083, −0.250): 1.23 1.25 1.54 1.80 2.12 2.30 4.75 5.07 7.01

(0.500, 0.500, 0.500): 1.30 1.46 1.60 1.95 1.97 2.44 4.75 4.79 6.91

(0.333, −0.333, 0.000): 1.47 1.70 1.70 2.02 2.07 2.24 4.68 5.76 5.79

Further known sources of error: the mesh of k-points or wave vectors.
